# A search for the easiest hydrolysis for S7: SrSn3PbTe9

Its self-consistent runs, the preliminary ones and those for corrections included. Energies and band edges depend on the cutoff and k-points, and different programs and functionals share no zero
| Program | Functional | Cutoff (eV) | Cell | Å³/atom | k-points | Energy (eV) | Pressure (GPa) | Largest force (eV/Å) |
| --- | --- | --- | --- | --- | --- | --- | --- | --- |
| VASP | r2scan+rvv10 (spin) | 500 | Sn3Te4 | 33.362 | 5 | −175.69430 |  | 0.2524 |
| VASP | r2scan+rvv10 | 600 | Sn3Te4 | 31.983 | 8 | −175.70281 | −0.030 | 0.0099 |
| VASP | r2scan+rvv10 | 600 | Sn3Te4 | 31.983 | 30 | −175.67772 | 0.106 | 0.1061 |
| VASP | r2scan+rvv10 (spin) | 500 | Sr1Te1 | 37.792 | 8 | −48.85987 |  | 0.0000 |
| VASP | r2scan+rvv10 | 600 | Sr1Te1 | 37.225 | 8 | −48.86227 | −0.003 | 0.0000 |
| VASP | r2scan+rvv10 | 600 | Sr1Te1 | 37.225 | 20 | −48.87360 | −0.071 | 0.0000 |
| VASP | r2scan+rvv10 (spin) | 500 | Sn1Te5Pb4 | 34.786 | 4 | −377.39932 |  | 0.1101 |
| VASP | r2scan+rvv10 | 600 | Sn1Te5Pb4 | 33.585 | 4 | −377.48116 | −0.010 | 0.0070 |
| VASP | r2scan+rvv10 | 600 | Sn1Te5Pb4 | 33.585 | 14 | −377.29503 | 0.330 | 0.0281 |
| VASP | r2scan+rvv10 | 600 | O1H2 | 650.000 | 1 | −15.06425 | −0.002 | 0.0013 |
| VASP | r2scan+rvv10 | 600 | O1H2 | 650.000 | 1 | −15.06427 | −0.002 | 0.0012 |
| VASP | r2scan+rvv10 | 600 | Te1H2 | 650.000 | 1 | −31.05203 | −0.001 | 0.0012 |
| VASP | r2scan+rvv10 (spin) | 500 | Sr4Sn2H16O16 | 9.891 | 10 | −339.71354 |  | 0.2158 |
| VASP | r2scan+rvv10 | 600 | Sr4Sn2H16O16 | 9.646 | 7 | −339.89082 | −0.024 | 0.0310 |
| VASP | r2scan+rvv10 | 600 | Sr4Sn2H16O16 | 9.646 | 24 | −339.89288 | −0.101 | 0.0311 |
| VASP | r2scan+rvv10 (spin) | 500 | Sn7Te10 | 32.587 | 5 | −426.62160 |  | 0.2910 |
| VASP | r2scan+rvv10 | 600 | Sn7Te10 | 31.490 | 5 | −426.76500 | −0.048 | 0.0054 |
| VASP | r2scan+rvv10 | 600 | Sn7Te10 | 31.490 | 14 | −426.65153 | 0.007 | 0.1332 |
| VASP | r2scan+rvv10 | 600 | Sn7Te10 | 31.928 | 14 | −426.73567 | 0.035 | 0.0258 |
| VASP | r2scan+rvv10 (spin) | 500 | Sr4Sn4H24O24 | 9.957 | 6 | −486.57790 |  | 0.2730 |
| VASP | r2scan+rvv10 | 600 | Sr4Sn4H24O24 | 9.388 | 4 | −487.02220 | −0.044 | 0.0301 |
| VASP | r2scan+rvv10 | 600 | Sr4Sn4H24O24 | 9.388 | 15 | −487.02455 | −0.167 | 0.0289 |
| VASP | r2scan+rvv10 (spin) | 500 | Te1Pb1 | 34.995 | 8 | −81.78217 |  | 0.0000 |
| VASP | r2scan+rvv10 | 600 | Te1Pb1 | 34.299 | 8 | −81.78840 | 0.060 | 0.0000 |
| VASP | r2scan+rvv10 | 600 | Te1Pb1 | 34.299 | 20 | −81.79851 | 0.003 | 0.0000 |
| VASP | r2scan+rvv10 (spin) | 500 | Sn4Te5 | 32.768 | 5 | −225.82507 |  | 0.0336 |
| VASP | r2scan+rvv10 | 600 | Sn4Te5 | 31.645 | 7 | −225.88027 | −0.003 | 0.0046 |
| VASP | r2scan+rvv10 | 600 | Sn4Te5 | 31.645 | 27 | −225.80692 | 0.174 | 0.1359 |
